# Powder patterns and thermal motion: Y2Si3Se3F30, polymorph S73

DFT here is VASP in r²SCAN+rVV10.

The nominal charges in Y2Si3Se3F30 are Y +3, Si +4, Se +4 and F -1.

Conventional cell of polymorph S73 at 300 K, from DFT's static cell and the learned potential's expansion by zero-point and thermal motion together
| Space group | a (Å) | b | c | α (°) | β | γ |
| --- | --- | --- | --- | --- | --- | --- |
| P1 | 6.379 | 7.717 | 11.475 | 98.1 | 98.9 | 100.3 |

Its highest X-ray peaks from 2θ = 3.1° to 70°, simulated for a wavelength of 1.5406 Å and lines 0.12° wide, each given by the reflection that adds the most at its top, and how far the learned potential's own cell would shift that
| h k l | d (Å) | 2θ (°) | Peak's height (highest = 100) | Shift in 2θ (°) |
| --- | --- | --- | --- | --- |
| 0 0 1 | 11.167 | 7.91 | 100 | −0.11 |
| −1 1 1 | 4.874 | 18.18 | 79 | −0.05 |
| 1 −1 1 | 4.741 | 18.70 | 68 | −0.04 |
| 1 1 −1 | 4.403 | 20.15 | 77 | 0.02 |
| 1 −1 2 | 3.786 | 23.48 | 54 | −0.14 |
| 0 2 0 | 3.739 | 23.78 | 55 | 0.02 |

Mean square displacements in S73 at 300 K, in the learned potential (Å²)
| F | Si | Se | Y |
| --- | --- | --- | --- |
| 0.0349 | 0.0149 | 0.0245 | 0.0109 |

Limits and warnings
Texture, absorption, anomalous scattering and diffuse scattering are left out.
With the force constants interpolated between the supercell's own wave vectors, S73 has imaginary modes down to 0.40i THz, which are left out of any sum that meets them. At q = (0, 0, 1/2) in the conventional cell's reciprocal axes, interpolation gives 0.40i THz, and a supercell that holds that wave vector gives 0.41 THz. So that mode is an artefact of the interpolation. False softness tends to overstate the atoms' thermal motion, and makes other values that hang on the lowest modes less sure.
In S73 44% of the rms force at 300 K isn't harmonic, so its values at that temperature and above are rough.
No separate long-range electric term is added to the phonons, so the splitting of longitudinal from transverse optical modes is missing at Γ and rough near it.
